# Local structure and the atoms' vibrations: Ga3CoCl6, polymorph S8

The nominal charges in Ga3CoCl6 are Ga +1, Co +3 and Cl -1.

Local structure and the atoms' vibrations of polymorph S8: near contacts, from the learned potential's harmonic phonons
Polymorph S8's values are those of ordering S8 (P1, 40 atoms) alone. It stands for 100% of the weight at 300 K, which is its own and that of any other orderings that weren't calculated and are assigned to it. It is periodic, so disorder among the sites isn't included.
| Pair | Contacts in the primitive cell | Mean length (Å) | Static variance (Å²) | Thermal σ² at 20 K (Å²) | At 300 K | Range of lengths (Å) | Range of σ² at 300 K |
| --- | --- | --- | --- | --- | --- | --- | --- |
| Co–Cl | 9 | 2.299 | 0.0005 | 0.0027 | 0.0048 | 2.274 to 2.334 | 0.0043 to 0.0059 |
| Ga–Cl | 36 | 2.348 | 0.0085 | 0.0031 | 0.0072 | 2.121 to 2.546 | 0.0022 to 0.0203 |
| Ga–Co | 11 | 2.301 | 0.0006 | 0.0018 | 0.0035 | 2.252 to 2.323 | 0.0030 to 0.0038 |

The atoms' vibrations in S8, where β is the reduced partition function ratio for a nominal isotope one unit heavier than the element's mean mass
| Element | Kinetic energy at 300 K (meV) | Mean force constant (N/m) | 1000 ln β per mass unit at 300 K | At 600 K |
| --- | --- | --- | --- | --- |
| Cl | 41.78 | 87 | 3.19 | 0.81 |
| Co | 43.44 | 226 | 3.01 | 0.77 |
| Ga | 41.34 | 146 | 1.40 | 0.36 |

Limits and warnings
The motion is harmonic, so the peaks are symmetric. These values have no error bar of their own.
The potential has no spins, so magnetic order, its heat capacity and its coupling to the lattice are left out.
In S8 45% of the rms force at 600 K isn't harmonic, so its values at that temperature and above are rough.
For Cl in S8 40% of the rms force isn't harmonic at 300 K, so that element's motion is rough from there.
No separate long-range electric term is added to the phonons, so the splitting of longitudinal from transverse optical modes is missing at Γ and rough near it.

Wall time and hardware
The phonons, the pair distributions and the neutron spectra together, in the learned potential, for S8 (40 atoms in the cell): 41 s on one H100 and 20 CPU cores, both shared with up to five other calculations.
